# Powder patterns and thermal motion: Mn5Co3F26, polymorph S55

DFT here is VASP in r²SCAN+rVV10.

The nominal charges in Mn5Co3F26 are Mn +4, Co +2 and F -1.

Conventional cell of polymorph S55 at 300 K, from DFT's static cell and the learned potential's expansion by zero-point and thermal motion together
| Space group | a (Å) | b | c | α (°) | β | γ |
| --- | --- | --- | --- | --- | --- | --- |
| P1 | 5.006 | 5.245 | 15.712 | 86.5 | 81.4 | 89.9 |

Its highest X-ray peaks from 2θ = 3.1° to 70°, simulated for a wavelength of 1.5406 Å and lines 0.12° wide, each given by the reflection that adds the most at its top, and how far the learned potential's own cell would shift that
| h k l | d (Å) | 2θ (°) | Peak's height (highest = 100) | Shift in 2θ (°) |
| --- | --- | --- | --- | --- |
| 0 0 4 | 3.876 | 22.93 | 100 | −0.15 |
| 1 −1 0 | 3.609 | 24.65 | 45 | −0.11 |
| 1 1 0 | 3.584 | 24.83 | 96 | −0.12 |
| −1 1 4 | 2.557 | 35.06 | 22 | −0.25 |
| 2 1 3 | 2.181 | 41.37 | 26 | −0.15 |
| −1 1 8 | 1.662 | 55.23 | 26 | −0.43 |

Mean square displacements in S55 at 300 K, in the learned potential (Å²)
| F | Mn | Co |
| --- | --- | --- |
| 0.0133 | 0.0069 | 0.0080 |

Limits and warnings
Texture, absorption, anomalous scattering and diffuse scattering are left out.
The neutron pattern is the nuclei's alone, with no magnetic lines.
For Co in S55 43% of the rms force isn't harmonic at 600 K, so that element's motion is rough from there.
No separate long-range electric term is added to the phonons, so the splitting of longitudinal from transverse optical modes is missing at Γ and rough near it.
Fluorescence from Co and Mn would raise the background at this wavelength (copper Kα₁).
